# X-ray absorption at the K edges: BaZn3Au5, polymorph S248 (part 1 of 2)

BaZn3Au5 is treated as an alloy, with no charges.

At a K edge an X-ray lifts a 1s electron into the empty states that have p character at the same atom. The edge's place follows the atom's charge, and its shape the neighbours' arrangement, so it is a fingerprint of the site that needs no long-range order. An electron-loss spectrum at small angles has the same shape.

The hole pulls those states down, so it is put in. For each absorbing site a supercell is converged in r²SCAN at a cutoff of 450 eV, with the atoms held and one electron taken from that atom's 1s shell. With that density held, many more bands are found on a mesh at least as fine, and VASP sums the dipole transitions into the imaginary permittivity ε₂. It prints that multiplied by the factor CH_AMPLIFICATION, and the cross-section is σ = ωε₂V/c, with V the supercell's volume.

A transition's energy is the cost of making the hole, plus the empty level's own energy, which in a metal is counted from the Fermi level. That holds a constant of the absorber's PAW file, so only differences between crystals have meaning. The absorbing atom can have a fuller PAW file than the others, with its hole or without, so one supercell's energy and count of electrons can differ from one absorbing element to the next. The holes are made on sites that are picked to differ in the ground state's core levels and in neighbours, and each stands for the sites that are most like it in both. Quadrupole transitions, spin–orbit coupling, vibrations, multiplets and the hole's lifetime are left out.

Polymorph S248 has the space group P1 and 18 atoms in its cell. Taken as metals: BaZn3Au5, BaZn2Au5, BaZn2Au3, ZnAu.

For reference, BaZn2Au5, BaZn2Au3 and ZnAu are relaxed in the same way and put through the same calculation. They made up the lowest mixture of competing phases at 0 K in the learned potential of the structure search. DFT may favour another mixture, so a sample that split could hold other phases, with other spectra.

## BaZn3Au5, polymorph S248

Within 0.02 Å its space group is P1, and its cell of 18 atoms has these vectors in Å, which fix x, y and z: a₁ = (5.5351, -0.0433, 0.0119); a₂ = (0.4373, 7.3551, 0.0537); a₃ = (1.2801, 1.4750, 8.9309). Each atom's number in VASP's tables for this cell (a supercell has its own), its site and its fractional coordinates are:

```
  1 Zn1   0.63462 0.67799 0.39710
  2 Zn2   0.03957 0.04943 0.10699
  3 Zn3   0.75950 0.91028 0.90556
  4 Zn4   0.26113 0.89344 0.89287
  5 Zn5   0.32149 0.47015 0.63950
  6 Zn6   0.57678 0.31642 0.43348
  7 Ba1   0.50274 0.39526 0.01405
  8 Ba2   0.09237 0.98381 0.51855
  9 Au1   0.64814 0.02984 0.31619
 10 Au2   0.21582 0.54056 0.36545
 11 Au3   0.83682 0.46219 0.60792
 12 Au4   0.93320 0.70440 0.13865
 13 Au5   0.95464 0.33139 0.22497
 14 Au6   0.54579 0.14252 0.71206
 15 Au7   0.03131 0.21856 0.83242
 16 Au8   0.42988 0.83447 0.14506
 17 Au9   0.03097 0.62077 0.83172
 18 Au10  0.55649 0.76016 0.69201
```

| Site | Atoms in the cell | Neighbours (within 1.2 times either atom's nearest, as they are or scaled by covalent radii, with no atom but hydrogen between; a cation among anions lists only those) |
| --- | --- | --- |
| Zn1 | 1 | 6 Au at 2.57–2.84 Å; 2 Zn at 2.66–2.87 Å; 2 Ba at 3.82–3.87 Å |
| Zn2 | 1 | 5 Au at 2.50–2.67 Å; 2 Zn at 2.57–2.91 Å; 3 Ba at 3.62–3.90 Å |
| Zn3 | 1 | 6 Au at 2.60–2.79 Å; 3 Zn at 2.76–2.91 Å; 3 Ba at 3.71–4.03 Å |
| Zn4 | 1 | 6 Au at 2.57–2.88 Å; 3 Zn at 2.57–2.79 Å; 2 Ba at 3.61–3.87 Å |
| Zn5 | 1 | 7 Au at 2.57–2.82 Å; 2 Zn at 2.58–2.87 Å; 2 Ba at 3.64–3.95 Å |
| Zn6 | 1 | 5 Au at 2.52–2.68 Å; 2 Zn at 2.58–2.66 Å; 3 Ba at 3.64–3.85 Å |
| Ba1 | 1 | 15 Au at 3.33–4.12 Å; 7 Zn at 3.62–4.03 Å |
| Ba2 | 1 | 14 Au at 3.25–4.15 Å; 8 Zn at 3.61–3.95 Å |
| Au1 | 1 | 3 Zn at 2.52–2.67 Å; 2 Au at 2.74–2.80 Å; 3 Ba at 3.25–3.65 Å |
| Au2 | 1 | 3 Zn at 2.60–2.65 Å; 4 Au at 2.75–2.86 Å; 2 Ba at 3.69–3.77 Å; 1 Ba at 4.15 Å |
| Au3 | 1 | 4 Zn at 2.61–2.82 Å; 5 Au at 2.78–2.88 Å; 3 Ba at 3.87–4.07 Å |
| Au4 | 1 | 4 Zn at 2.60–2.88 Å; 5 Au at 2.72–2.97 Å; 2 Ba at 3.80–3.95 Å |
| Au5 | 1 | 2 Zn at 2.50–2.62 Å; 3 Au at 2.72–2.80 Å; 3 Ba at 3.33–3.51 Å |
| Au6 | 1 | 4 Zn at 2.60–2.68 Å; 4 Au at 2.85–3.15 Å; 3 Ba at 3.54–3.62 Å |
| Au7 | 1 | 4 Zn at 2.60–2.74 Å; 4 Au at 2.78–3.15 Å; 3 Ba at 3.47–3.69 Å |
| Au8 | 1 | 4 Zn at 2.57–2.75 Å; 4 Au at 2.74–2.97 Å; 3 Ba at 3.63–4.12 Å |
| Au9 | 1 | 3 Zn at 2.57–2.68 Å; 5 Au at 2.88–3.15 Å; 3 Ba at 3.49–3.55 Å |
| Au10 | 1 | 4 Zn at 2.58–2.84 Å; 4 Au at 2.78–3.15 Å; 3 Ba at 3.41–3.61 Å |

Its holes are made in a supercell of 36 atoms, in which a hole's images lie at least 9.0 Å away. It has no gap, so the electron stays in the cell, at the Fermi level.

A hole in Zn2's 1s shell, on a 4×4×4 mesh. The settings with the hole are below, and then the last cycles without it and with it.

```
ENCUT = 450
LREAL = Auto
NBANDS = 219
ISMEAR = 0
SIGMA = 0.1
METAGGA = R2SCAN
ICORELEVEL = 2
CLNT = 1
CLN = 1
CLL = 0
CLZ = 1
NELECT = 405.0

       N       E                     dE             d eps       ncg     rms          rms(c)
DAV:   7    -0.124018199614E+04   -0.28002E-06   -0.75417E-04 24093   0.275E-01    0.384E-02
DAV:   8    -0.124018198964E+04    0.64996E-05   -0.94299E-05 10854   0.771E-02
   1 F= -.12401820E+04 E0= -.12401555E+04  d E =-.530511E-01
the core state eigenenergies are
   1-  1s  -9580.2891  2s  -1170.4552  2p  -1017.3743  3s   -129.0154  3p    -82.3975

       N       E                     dE             d eps       ncg     rms          rms(c)
DAV:  11    -0.133468221368E+04   -0.50490E-04   -0.59449E-04 16335   0.972E-02    0.401E-02
DAV:  12    -0.133468220904E+04    0.46397E-05   -0.55611E-05  9297   0.360E-02
   1 F= -.13346822E+04 E0= -.13346570E+04  d E =-.504700E-01
```

The transitions use 660 bands on a 5×5×4 mesh, and are amplified 4e+06 times. These are VASP's rows round the strongest, with the energy in eV on its own scale and ε₂ along xx, yy and zz, cut of the off-diagonal columns, which aren't used:

```
   9537.836500142737      0.503958056022      0.300647745944      0.534797941917
   9537.860905086231      0.480981744288      0.304939484134      0.574527343669
   9537.885310029722      0.456442651077      0.309130282695      0.555117695451
   9537.909714973215      0.427746976569      0.319028990738      0.520401318188
   9537.934119916708      0.420739673475      0.349660289562      0.552106062114
   9537.958524860202      0.439847905262      0.394855574091      0.645735734039
   9537.982929803695      0.454841827524      0.425388857827      0.697172712233
   9538.007334747188      0.443849418759      0.414439095263      0.636551603136
   9538.031739690681      0.434558692222      0.375318883839      0.529390660037
   9538.056144634174      0.457171838660      0.343105023917      0.476158431301
   9538.080549577668      0.497348125585      0.329206489933      0.494655547027
   9538.104954521161      0.523735225174      0.327432554435      0.543536126511
   9538.129359464654      0.513638467089      0.325726188658      0.548993320713
```

In the strongest row the mean of xx, yy and zz is 0.526, so before any further broadening σ = 9538.0 eV × (0.526/4e+06) × 726 Å³/(ħc = 1973.3 eV Å) = 0.0462 Mb, as 1 Å² is 100 Mb. The table's scale differs from the bands' by a constant, and on theirs that row is at 13.04 eV.

With the PAW file's arbitrary constant, the hole changes the energy by (-1334.657) − (-1240.155) = -94.502 eV, and the lowest empty level is at 5.766 eV, with the Fermi level at 5.772. So on the scale with that constant, which isn't the photon's energy, the transitions begin at -94.507 eV. This site stands for Zn2, Zn6.

A hole in Zn4's 1s shell, on a 4×4×4 mesh. The settings with the hole are below, and then the last cycles without it and with it.

```
ENCUT = 450
LREAL = Auto
NBANDS = 219
ISMEAR = 0
SIGMA = 0.1
METAGGA = R2SCAN
ICORELEVEL = 2
CLNT = 1
CLN = 1
CLL = 0
CLZ = 1
NELECT = 405.0

       N       E                     dE             d eps       ncg     rms          rms(c)
DAV:   7    -0.124018195414E+04    0.16645E-04   -0.70824E-04 24597   0.279E-01    0.393E-02
DAV:   8    -0.124018194022E+04    0.13923E-04   -0.69915E-05 10170   0.918E-02
   1 F= -.12401819E+04 E0= -.12401554E+04  d E =-.530700E-01
the core state eigenenergies are
   1-  1s  -9580.3470  2s  -1170.5123  2p  -1017.4308  3s   -129.0827  3p    -82.4633

       N       E                     dE             d eps       ncg     rms          rms(c)
DAV:  11    -0.133465118201E+04   -0.26317E-04   -0.38551E-04 15489   0.960E-02    0.442E-02
DAV:  12    -0.133465114881E+04    0.33207E-04   -0.85775E-05  9765   0.582E-02
   1 F= -.13346511E+04 E0= -.13346263E+04  d E =-.497552E-01
```

The transitions use 660 bands on a 5×5×4 mesh, and are amplified 4e+06 times. These are VASP's rows round the strongest, with the energy in eV on its own scale and ε₂ along xx, yy and zz, cut of the off-diagonal columns, which aren't used:

```
   9537.217110187270      0.586366546553      0.651183653249      0.618285473003
   9537.241514896363      0.527002984528      0.646538645295      0.569681882183
   9537.265919605454      0.496150410045      0.613724299625      0.511693036769
   9537.290324314545      0.546045093916      0.615957811464      0.505625934437
   9537.314729023636      0.646820989609      0.673475347589      0.570639397292
   9537.339133732727      0.724618283709      0.739455429226      0.637675993719
   9537.363538441819      0.758431928742      0.772222959799      0.632107913884
   9537.387943150910      0.783246239328      0.757879099447      0.563567828060
   9537.412347860001      0.812499568068      0.691761192341      0.488493718242
   9537.436752569092      0.831342791578      0.600040016349      0.433302112114
   9537.461157278185      0.846907104431      0.541727652420      0.410405601475
   9537.485561987276      0.869162788842      0.538985630751      0.429698592685
   9537.509966696367      0.853953796330      0.550719552860      0.467800641831
```

In the strongest row the mean of xx, yy and zz is 0.721, so before any further broadening σ = 9537.4 eV × (0.721/4e+06) × 726 Å³/(ħc = 1973.3 eV Å) = 0.0633 Mb, as 1 Å² is 100 Mb. The table's scale differs from the bands' by a constant, and on theirs that row is at 12.42 eV.

With the PAW file's arbitrary constant, the hole changes the energy by (-1334.626) − (-1240.155) = -94.471 eV, and the lowest empty level is at 5.767 eV, with the Fermi level at 5.769. So on the scale with that constant, which isn't the photon's energy, the transitions begin at -94.473 eV. This site stands for Zn1, Zn3, Zn4, Zn5.

A hole in Ba1's 1s shell, on a 4×4×4 mesh. The settings with the hole are below, and then the last cycles without it and with it.

```
ENCUT = 450
LREAL = Auto
NBANDS = 219
ISMEAR = 0
SIGMA = 0.1
METAGGA = R2SCAN
ICORELEVEL = 2
CLNT = 2
CLN = 1
CLL = 0
CLZ = 1
NELECT = 405.0

       N       E                     dE             d eps       ncg     rms          rms(c)
DAV:   8    -0.124157630234E+04   -0.27996E-05   -0.39892E-04 17469   0.825E-02    0.267E-02
DAV:   9    -0.124157631077E+04   -0.84333E-05   -0.66677E-05  9822   0.530E-02
   1 F= -.12415763E+04 E0= -.12415498E+04  d E =-.530562E-01
the core state eigenenergies are
  13-  1s -37375.3008  2s  -5927.7033  2p  -5321.1564  3s  -1254.9481  3p  -1059.3308
       3d   -775.5991  4s   -243.0536  4p   -179.3441  4d    -86.3126

       N       E                     dE             d eps       ncg     rms          rms(c)
DAV: 149    -0.665114663136E+03   -0.22825E-03   -0.10474E-05  8964   0.158E-02    0.916E-01
DAV: 150    -0.665114648662E+03    0.14474E-04   -0.31769E-06  8160   0.631E-03
   1 F= -.66511465E+03 E0= -.66508658E+03  d E =-.561278E-01
```

The transitions use 660 bands on a 5×5×4 mesh, and are amplified 5e+07 times. These are VASP's rows round the strongest, with the energy in eV on its own scale and ε₂ along xx, yy and zz, cut of the off-diagonal columns, which aren't used:

```
  37266.511552988166      0.288182789873      0.263866987391      0.290755901959
  37266.536381347643      0.254755012730      0.245362136501      0.288587260892
  37266.561209707128      0.232845839905      0.216841822593      0.283957520127
  37266.586038066613      0.248675228046      0.208604027508      0.291610905459
  37266.610866426090      0.306111051232      0.232707518307      0.323600121844
  37266.635694785575      0.374852376538      0.266290247775      0.350716789916
  37266.660523145059      0.403367873805      0.276670528755      0.335522173166
  37266.685351504537      0.377274264587      0.254069562684      0.291616606024
  37266.710179864021      0.332439156987      0.216031821123      0.258071259945
  37266.735008223506      0.305130037617      0.192603839186      0.244600396824
  37266.759836582984      0.306453296303      0.194279263646      0.237971075387
  37266.784664942468      0.328038572161      0.202350918029      0.234954804002
  37266.809493301953      0.348223865581      0.198210054913      0.237544340116
```

In the strongest row the mean of xx, yy and zz is 0.339, so before any further broadening σ = 37266.7 eV × (0.339/5e+07) × 726 Å³/(ħc = 1973.3 eV Å) = 0.00929 Mb, as 1 Å² is 100 Mb. The table's scale differs from the bands' by a constant, and on theirs that row is at 18.07 eV.

With the PAW file's arbitrary constant, the hole changes the energy by (-665.087) − (-1241.550) = 576.463 eV, and the lowest empty level is at 5.819 eV, with the Fermi level at 5.831. So on the scale with that constant, which isn't the photon's energy, the transitions begin at 576.452 eV. This site stands for Ba1.

A hole in Ba2's 1s shell, on a 4×4×4 mesh. The settings with the hole are below, and then the last cycles without it and with it.

```
ENCUT = 450
LREAL = Auto
NBANDS = 219
ISMEAR = 0
SIGMA = 0.1
METAGGA = R2SCAN
ICORELEVEL = 2
CLNT = 2
CLN = 1
CLL = 0
CLZ = 1
NELECT = 405.0

       N       E                     dE             d eps       ncg     rms          rms(c)
DAV:   8    -0.124158166560E+04    0.11065E-04   -0.37151E-04 17010   0.891E-02    0.267E-02
DAV:   9    -0.124158167999E+04   -0.14387E-04   -0.87029E-05 10794   0.574E-02
   1 F= -.12415817E+04 E0= -.12415551E+04  d E =-.530748E-01
the core state eigenenergies are
  13-  1s -37375.2527  2s  -5927.6553  2p  -5321.1082  3s  -1254.9023  3p  -1059.2850
       3d   -775.5530  4s   -243.0124  4p   -179.3034  4d    -86.2728

       N       E                     dE             d eps       ncg     rms          rms(c)
DAV: 143    -0.665170662416E+03   -0.67905E-04   -0.52236E-05 10473   0.243E-02    0.159E-01
DAV: 144    -0.665170672328E+03   -0.99123E-05   -0.97358E-06  8427   0.164E-02
   1 F= -.66517067E+03 E0= -.66513863E+03  d E =-.640918E-01
```

The transitions use 660 bands on a 5×5×4 mesh, and are amplified 5e+07 times. These are VASP's rows round the strongest, with the energy in eV on its own scale and ε₂ along xx, yy and zz, cut of the off-diagonal columns, which aren't used:

```
  37266.305575170278      0.273244587322      0.204279394472      0.239356263534
  37266.330403810425      0.255008260811      0.190447622676      0.247152375431
  37266.355232450565      0.266151617179      0.206513988909      0.274376657382
  37266.380061090713      0.294905047600      0.243254252760      0.298982144155
  37266.404889730853      0.323368301168      0.271681750450      0.293997376233
  37266.429718371000      0.344206396933      0.277414353683      0.277705557074
  37266.454547011141      0.353522803561      0.273569792456      0.281311464248
  37266.479375651288      0.342648519489      0.270580637269      0.288713757801
  37266.504204291428      0.309664438417      0.258812769988      0.261539517584
  37266.529032931576      0.277603683747      0.240358516881      0.209299381467
  37266.553861571716      0.270918537985      0.235950698302      0.180149085150
  37266.578690211863      0.287648648566      0.250963225148      0.197151875419
  37266.603518852004      0.305623042441      0.265681795065      0.242573153349
```

In the strongest row the mean of xx, yy and zz is 0.303, so before any further broadening σ = 37266.5 eV × (0.303/5e+07) × 726 Å³/(ħc = 1973.3 eV Å) = 0.00831 Mb, as 1 Å² is 100 Mb. The table's scale differs from the bands' by a constant, and on theirs that row is at 17.86 eV.

With the PAW file's arbitrary constant, the hole changes the energy by (-665.139) − (-1241.555) = 576.417 eV, and the lowest empty level is at 5.806 eV, with the Fermi level at 5.814. So on the scale with that constant, which isn't the photon's energy, the transitions begin at 576.409 eV. This site stands for Ba2.

## BaZn2Au5, a competing phase

Within 0.02 Å its space group is Pnma, and its cell of 32 atoms has these vectors in Å, which fix x, y and z: a₁ = (0.0000, -7.1296, 0.0000); a₂ = (-9.0284, 0.0000, 0.0000); a₃ = (0.0000, 0.0000, -10.0341). Each atom's number in VASP's tables for this cell (a supercell has its own), its site and its fractional coordinates are:

```
  1 Zn1   0.25000 0.05874 0.62117
  2 Zn1   0.25000 0.55874 0.87883
  3 Zn1   0.75000 0.94126 0.37883
  4 Zn1   0.75000 0.44126 0.12117
  5 Zn2   0.25000 0.34759 0.48558
  6 Zn2   0.25000 0.84759 0.01442
  7 Zn2   0.75000 0.65242 0.51441
  8 Zn2   0.75000 0.15242 0.98558
  9 Ba1   0.25000 0.25513 0.12399
 10 Ba1   0.25000 0.75513 0.37601
 11 Ba1   0.75000 0.74487 0.87601
 12 Ba1   0.75000 0.24487 0.62399
 13 Au1   0.05508 0.10854 0.39921
 14 Au1   0.44491 0.60854 0.10079
 15 Au1   0.55509 0.89146 0.60079
 16 Au1   0.94492 0.39146 0.89921
 17 Au1   0.94492 0.89146 0.60079
 18 Au1   0.55509 0.39146 0.89921
 19 Au1   0.44491 0.10854 0.39921
 20 Au1   0.05508 0.60854 0.10079
 21 Au2   0.04250 0.05439 0.86338
 22 Au2   0.45750 0.55439 0.63662
 23 Au2   0.54250 0.94561 0.13662
 24 Au2   0.95750 0.44561 0.36338
 25 Au2   0.95750 0.94561 0.13662
 26 Au2   0.54250 0.44561 0.36338
 27 Au2   0.45750 0.05439 0.86338
 28 Au2   0.04250 0.55439 0.63662
 29 Au3   0.25000 0.30281 0.74409
 30 Au3   0.25000 0.80281 0.75591
 31 Au3   0.75000 0.69719 0.25591
 32 Au3   0.75000 0.19719 0.24409
```

| Site | Atoms in the cell | Neighbours (within 1.2 times either atom's nearest, as they are or scaled by covalent radii, with no atom but hydrogen between; a cation among anions lists only those) |
| --- | --- | --- |
| Zn1 | 4 | 8 Au at 2.53–2.85 Å; 1 Zn at 2.94 Å; 3 Ba at 3.68–3.94 Å |
| Zn2 | 4 | 7 Au at 2.58–2.82 Å; 1 Zn at 2.94 Å; 4 Ba at 3.72–3.94 Å |
| Ba1 | 4 | 15 Au at 3.36–3.84 Å; 7 Zn at 3.68–3.94 Å |
| Au1 | 8 | 3 Zn at 2.66–2.71 Å; 5 Au at 2.78–3.14 Å; 3 Ba at 3.36–3.49 Å |
| Au2 | 8 | 3 Zn at 2.58–2.85 Å; 6 Au at 2.92–3.14 Å; 3 Ba at 3.49–3.62 Å |
| Au3 | 4 | 3 Zn at 2.53–2.68 Å; 6 Au at 2.79–2.94 Å; 3 Ba at 3.80–3.84 Å |

Its holes are made in a supercell of 64 atoms, in which a hole's images lie at least 11.5 Å away. It has no gap, so the electron stays in the cell, at the Fermi level.

A hole in Zn1's 1s shell, on a 3×3×3 mesh. The settings with the hole are below, and then the last cycles without it and with it.

```
ENCUT = 450
LREAL = Auto
NBANDS = 385
ISMEAR = 0
SIGMA = 0.1
METAGGA = R2SCAN
ICORELEVEL = 2
CLNT = 1
CLN = 1
CLL = 0
CLZ = 1
NELECT = 713.0

       N       E                     dE             d eps       ncg     rms          rms(c)
DAV:   7    -0.240841061461E+04   -0.12801E-04   -0.71290E-04 10440   0.180E-01    0.430E-02
DAV:   8    -0.240841058791E+04    0.26700E-04   -0.12105E-04  5205   0.769E-02
   1 F= -.24084106E+04 E0= -.24083700E+04  d E =-.812215E-01
the core state eigenenergies are
   1-  1s  -9579.7907  2s  -1169.9432  2p  -1016.8623  3s   -128.5384  3p    -81.9207

       N       E                     dE             d eps       ncg     rms          rms(c)
DAV:  10    -0.250299071008E+04   -0.14641E-03   -0.12447E-03 11265   0.132E-01    0.826E-02
DAV:  11    -0.250299072177E+04   -0.11697E-04   -0.21994E-04  6005   0.521E-02
   1 F= -.25029907E+04 E0= -.25029498E+04  d E =-.818950E-01
```

The transitions use 1080 bands on a 4×4×4 mesh, and are amplified 4e+06 times. These are VASP's rows round the strongest, with the energy in eV on its own scale and ε₂ along xx, yy and zz, cut of the off-diagonal columns, which aren't used:

```
   9539.201207589413      0.400711061481      0.458377919984      0.369830265891
   9539.225532654385      0.393132662949      0.442565710488      0.423650519265
   9539.249857719358      0.356889937931      0.387229415393      0.447849528613
   9539.274182784331      0.338749569670      0.358148467905      0.438454716919
   9539.298507849302      0.413923545210      0.373553159090      0.425683952803
   9539.322832914275      0.583076744245      0.386197642860      0.424934260469
   9539.347157979248      0.733835226437      0.364525975466      0.425634371829
   9539.371483044220      0.755372473757      0.327309607739      0.409684785447
   9539.395808109193      0.657082469908      0.307112191451      0.378222032469
   9539.420133174164      0.530298769650      0.312986003591      0.363710139019
   9539.444458239137      0.435022944148      0.327467634389      0.369926030844
   9539.468783304110      0.375635382202      0.336058491532      0.352984044800
   9539.493108369083      0.355210686600      0.341000421812      0.302905687135
```

In the strongest row the mean of xx, yy and zz is 0.508, so before any further broadening σ = 9539.3 eV × (0.508/4e+06) × 1292 Å³/(ħc = 1973.3 eV Å) = 0.0793 Mb, as 1 Å² is 100 Mb. The table's scale differs from the bands' by a constant, and on theirs that row is at 14.40 eV.

With the PAW file's arbitrary constant, the hole changes the energy by (-2502.950) − (-2408.370) = -94.580 eV, and the lowest empty level is at 6.191 eV, with the Fermi level at 6.159. So on the scale with that constant, which isn't the photon's energy, the transitions begin at -94.548 eV. This site stands for Zn1.

A hole in Zn2's 1s shell, on a 3×3×3 mesh. The settings with the hole are below, and then the last cycles without it and with it.

```
ENCUT = 450
LREAL = Auto
NBANDS = 385
ISMEAR = 0
SIGMA = 0.1
METAGGA = R2SCAN
ICORELEVEL = 2
CLNT = 1
CLN = 1
CLL = 0
CLZ = 1
NELECT = 713.0

       N       E                     dE             d eps       ncg     rms          rms(c)
DAV:   7    -0.240840887966E+04   -0.44260E-04   -0.94695E-04 10115   0.144E-01    0.476E-02
DAV:   8    -0.240840886798E+04    0.11689E-04   -0.18630E-04  5750   0.722E-02
   1 F= -.24084089E+04 E0= -.24083683E+04  d E =-.812297E-01
the core state eigenenergies are
   1-  1s  -9579.7082  2s  -1169.8479  2p  -1016.7683  3s   -128.4411  3p    -81.8234

       N       E                     dE             d eps       ncg     rms          rms(c)
DAV:  10    -0.250302643593E+04   -0.61778E-04   -0.11310E-03 11350   0.125E-01    0.829E-02
DAV:  11    -0.250302644070E+04   -0.47728E-05   -0.23944E-04  5940   0.615E-02
   1 F= -.25030264E+04 E0= -.25029860E+04  d E =-.809689E-01
```

The transitions use 1080 bands on a 4×4×4 mesh, and are amplified 4e+06 times. These are VASP's rows round the strongest, with the energy in eV on its own scale and ε₂ along xx, yy and zz, cut of the off-diagonal columns, which aren't used:

```
   9537.008708144314      0.568541634958      0.420103949101      0.290624860253
   9537.033033127487      0.574787706101      0.436490686456      0.319017473978
   9537.057358110660      0.576082909750      0.430871129100      0.352407605062
   9537.081683093835      0.528976383136      0.410552090222      0.390231077025
   9537.106008077008      0.459039869572      0.431115302031      0.437798056775
   9537.130333060180      0.424673699718      0.490899899866      0.492313829612
   9537.154658043353      0.426553005346      0.506234582541      0.531307906094
   9537.178983026526      0.426612739198      0.433062985604      0.543021186709
   9537.203308009699      0.410321563599      0.330290127434      0.554105077011
   9537.227632992872      0.383541200649      0.269622117600      0.573520164221
   9537.251957976045      0.353266254538      0.258909291907      0.573810303554
   9537.276282959217      0.318380435787      0.264940779345      0.540320404606
   9537.300607942390      0.280015377366      0.263415273232      0.479744878009
```
